# Phonons of Rb3V5O14 in DFT: K3RbV8Ag3AuO24

Calculated with VASP (r²SCAN+rVV10) and phonopy.

## The displacements

| Run | Atom | Displacement (Å) | Energy above the undisplaced cell (meV) | Restoring force over displacement (eV/Å²) | Electronic steps |
| --- | --- | --- | --- | --- | --- |
| 1 | O 1 | −0.0086 0.0149 0.0102 | 3.41 | 9.528 | 18 |
| 2 | O 1 | −0.0086 −0.0149 0.0102 | 5.32 | 20.068 | 20 |
| 4 | O 10 | −0.0086 0.0149 0.0102 | 3.41 | 9.472 | 29 |
| 5 | O 10 | −0.0086 −0.0149 0.0102 | 4.71 | 15.978 | 18 |
| 6 | O 10 | 0.0172 0.0000 0.0102 | 5.17 | 20.026 | 49 |
| 7 | O 19 | −0.0086 0.0149 0.0102 | 4.59 | 17.241 | 21 |
| 8 | O 19 | −0.0086 −0.0149 0.0102 | 4.87 | 17.231 | 20 |
| 9 | O 19 | 0.0172 0.0000 0.0102 | 3.18 | 9.914 | 17 |
| 10 | O 28 | −0.0086 0.0149 0.0102 | 3.77 | 12.339 | 21 |
| 11 | O 28 | −0.0086 −0.0149 0.0102 | 5.16 | 19.984 | 18 |
| 12 | O 28 | 0.0172 0.0000 0.0102 | 3.62 | 12.409 | 25 |
| 13 | O 37 | −0.0086 0.0149 0.0102 | 4.09 | 14.524 | 16 |
| 14 | O 40 | −0.0086 0.0149 0.0102 | 4.11 | 14.515 | 17 |
| 15 | V 43 | −0.0086 0.0149 0.0102 | 7.60 | 32.173 | 21 |
| 16 | V 43 | −0.0086 −0.0149 0.0102 | 10.21 | 41.173 | 18 |
| 17 | V 43 | 0.0172 0.0000 0.0102 | 7.40 | 32.448 | 18 |
| 18 | V 52 | −0.0086 0.0149 0.0102 | 10.87 | 49.045 | 21 |
| 19 | V 55 | −0.0086 0.0149 0.0102 | 10.92 | 48.963 | 18 |
| 20 | Rb 58 | −0.0086 0.0149 0.0102 | 1.75 | 2.728 | 25 |
| 21 | Rb 58 | −0.0086 −0.0149 0.0102 | 1.73 | 2.727 | 37 |
| 22 | Rb 58 | 0.0172 0.0000 0.0102 | 1.61 | 2.190 | 27 |
| 23 | O 1 | 0.0086 −0.0149 −0.0102 | 2.94 | 9.512 | 19 |
| 24 | O 1 | 0.0086 0.0149 −0.0102 | 5.32 | 20.458 | 20 |
| 25 | O 1 | −0.0172 0.0000 −0.0102 | 4.40 | 16.684 | 17 |
| 26 | O 10 | 0.0086 −0.0149 −0.0102 | 2.92 | 9.478 | 17 |
| 27 | O 10 | 0.0086 0.0149 −0.0102 | 4.35 | 16.726 | 40 |
| 28 | O 10 | −0.0172 0.0000 −0.0102 | 5.34 | 20.264 | 23 |
| 29 | O 19 | 0.0086 −0.0149 −0.0102 | 4.85 | 17.204 | 17 |
| 30 | O 19 | 0.0086 0.0149 −0.0102 | 4.50 | 17.175 | 19 |
| 31 | O 19 | −0.0172 0.0000 −0.0102 | 3.36 | 10.028 | 56 |
| 32 | O 28 | 0.0086 −0.0149 −0.0102 | 3.71 | 12.303 | 18 |
| 33 | O 28 | 0.0086 0.0149 −0.0102 | 5.24 | 19.394 | 18 |
| 34 | O 28 | −0.0172 0.0000 −0.0102 | 3.80 | 12.287 | 17 |
| 35 | O 37 | 0.0086 −0.0149 −0.0102 | 4.24 | 14.376 | 20 |
| 36 | O 40 | 0.0086 −0.0149 −0.0102 | 4.22 | 14.418 | 31 |
| 37 | V 43 | 0.0086 −0.0149 −0.0102 | 7.87 | 32.502 | 18 |
| 38 | V 43 | 0.0086 0.0149 −0.0102 | 8.84 | 41.405 | 18 |
| 39 | V 43 | −0.0172 0.0000 −0.0102 | 8.17 | 32.800 | 18 |
| 40 | V 52 | 0.0086 −0.0149 −0.0102 | 11.31 | 49.108 | 16 |
| 41 | V 55 | 0.0086 −0.0149 −0.0102 | 11.24 | 49.098 | 34 |
| 43 | Rb 58 | 0.0086 0.0149 −0.0102 | 1.90 | 2.734 | 19 |
| 44 | Rb 58 | −0.0172 0.0000 −0.0102 | 1.79 | 2.196 | 19 |

## The run that the report quotes

```
DAV:  12    -0.792684208033E+03    0.37860E-03   -0.15769E-03 10240   0.364E-01    0.769E-02
DAV:  13    -0.792684267260E+03   -0.59227E-04   -0.55867E-04 10336   0.121E-01    0.680E-02
DAV:  14    -0.792684296784E+03   -0.29523E-04   -0.21961E-04 10064   0.739E-02    0.711E-02
DAV:  15    -0.792684306633E+03   -0.98491E-05   -0.92729E-05  8528   0.433E-02    0.404E-02
DAV:  16    -0.792684308786E+03   -0.21534E-05   -0.90677E-05  9040   0.834E-02    0.226E-02
DAV:  17    -0.792684309625E+03   -0.83864E-06   -0.33417E-05  7856   0.353E-02    0.200E-02
DAV:  18    -0.792684309703E+03   -0.78478E-07   -0.10511E-05  5312   0.219E-02
   1 F= -.79268431E+03 E0= -.79268431E+03  d E =-.326048E-66
```

```
  FREE ENERGIE OF THE ION-ELECTRON SYSTEM (eV)
  ---------------------------------------------------
  free  energy   TOTEN  =      -792.68430970 eV

  energy  without entropy=     -792.68430970  energy(sigma->0) =     -792.68430970
 POSITION                                       TOTAL-FORCE (eV/Angst)
 -----------------------------------------------------------------------------------
      1.06879     -3.76016      7.51540         0.008973      0.007562     -0.014169
      5.39715      3.73677      7.51540        -0.035018     -0.037186     -0.004760
     -3.25956      3.73677      7.51540        -0.022528     -0.034296     -0.015701
     -1.60636     -4.69125      7.51540         0.047125     -0.018085     -0.010296
      2.72200      2.80568      7.51540        -0.006854     -0.000156     -0.010742
     -5.93471      2.80568      7.51540         0.040660     -0.006431     -0.018287
      0.53756     -6.54245      7.51540        -0.003285     -0.000459     -0.013149
      4.86592      0.95448      7.51540        -0.002425     -0.008179     -0.006126
     -3.79079      0.95448      7.51540         0.015184      0.012113     -0.025485
     -1.60634     -0.31068      7.51469         0.008501      0.019550     -0.023070
     -1.60634     -0.31068     12.66846         0.008067     -0.002006     -0.010337
     -1.60634     -0.31068      2.36093         0.000755     -0.005158     -0.003301
      1.07222     -1.23578     12.66846        -0.042963      0.037318     -0.007046
      1.07222     -1.23578      2.36093        -0.000354     -0.000516     -0.007512
      1.07222     -1.23578      7.51469        -0.029626      0.037542     -0.014998
      0.53410      1.54647      2.36093        -0.017603     -0.055463     -0.001990
      0.53410      1.54647      7.51469        -0.021286     -0.043238     -0.012875
      0.53410      1.54647     12.66846        -0.000844      0.004881     -0.011405
     -2.87558     -2.50009      7.15539        -0.023705      0.122596     -0.062083
      1.45278      4.99684      7.15539         0.001371      0.000344      0.000256
      5.78113     -2.50009      7.15539         0.005738      0.007168      0.002889
     -5.05378     -1.24027      7.15539         0.104033      0.030583     -0.063565
     -0.72543      6.25666      7.15539        -0.019310     -0.010770     -0.000321
      3.60293     -1.24027      7.15539        -0.015676     -0.003596      0.002349
     -5.05572     -3.75656      7.15539        -0.004159     -0.030394     -0.001867
     -0.72736      3.74037      7.15539         0.004759     -0.014856      0.001978
      3.60099     -3.75656      7.15539         0.010292     -0.005073     -0.004599
     -3.23137     -0.59486      5.25152         0.062589      0.103233     -0.521766
     -3.23137     -0.59486     10.40529         0.002526     -0.000723      0.013609
      5.42534     -0.59486      5.25152         0.000549     -0.004126      0.007686
      2.13085     -2.50102     10.40529        -0.005813     -0.000185     -0.020513
     -2.19751      4.99591      5.25152         0.000423     -0.000217      0.011390
      2.13085     -2.50102      5.25152         0.001283      0.003716      0.002782
     -3.22783     -4.40105      5.25152        -0.001978     -0.007855     -0.020349
      1.10052      3.09588      5.25152        -0.005166     -0.002505      0.011577
      1.10052      3.09588     10.40529        -0.002214      0.000182      0.003119
      0.00000     -4.99796      5.30506         0.002113      0.000600     -0.001351
      4.32836      2.49898      5.30506        -0.001882     -0.001747      0.010463
     -4.32835      2.49898      5.30506         0.002223     -0.004421      0.020831
      0.00000      0.00000      5.30572        -0.005814      0.000260      0.019038
      0.00000      0.00000     10.45949        -0.001397      0.002694     -0.003175
     -0.00000      0.00000      0.15195        -0.001425     -0.001943      0.008615
     -3.32656     -0.76035      6.82855        -0.249129     -0.441784      0.698608
     -3.33515     -0.77523     11.99254         0.032426      0.040348     -0.013146
      5.32156     -0.77523      6.83878         0.031417      0.038372     -0.016520
      2.33894     -2.50071     11.99254         0.087773      0.077339      0.001264
     -1.98942      4.99623      6.83878        -0.023279      0.034767     -0.014969
      2.33894     -2.50071      6.83878        -0.030232     -0.014635     -0.002988
     -3.33216     -4.22099      6.83878         0.009462      0.106067      0.001711
      0.99620      3.27594      6.83878         0.028074     -0.011225     -0.014776
      0.99620      3.27594     11.99254        -0.011053     -0.041923     -0.002976
      0.00000     -4.99796      6.93072        -0.029318      0.000319      0.033606
      4.32836      2.49898      6.93072         0.017861      0.023967      0.019928
     -4.32835      2.49898      6.93072        -0.033644      0.082250      0.010659
      0.00000     -0.00000      6.93148         0.087516      0.012354      0.003670
      0.00000      0.00000     12.08525         0.014575     -0.024865      0.026769
     -0.00000      0.00000      1.77771         0.011457      0.027778      0.013013
     -0.99682     -2.49835      9.42128        -0.004561     -0.004481      0.005287
      3.33153      4.99859      9.42128         0.002446      0.002557      0.003720
     -0.99682     -2.49835      4.26751         0.003271     -0.011012      0.006797
      2.66205      0.38589      4.26751         0.002317      0.004427      0.003393
      2.66205      0.38589      9.42128        -0.009939     -0.001995      0.006739
     -5.99467      0.38589      9.42128        -0.000080     -0.005539      0.005425
      2.66315     -5.38448      9.42128         0.000399      0.002499      0.010444
     -1.66521      2.11245      4.26751         0.006330      0.012251     -0.006298
     -1.66521      2.11245      9.42128         0.000074      0.001402      0.014894
 -----------------------------------------------------------------------------------
    total drift:                               -0.001624     -0.001325     -0.066436
```

## Frequencies at the wave vectors that the supercell holds, in THz

(0.333, −0.333, −0.333): 1.13 1.44 1.58 1.86 1.95 2.02 2.17 2.29 2.36 2.71 2.78 2.86 2.91 3.33 3.35 3.67 3.79 3.82 4.44 4.60 4.70 5.47 5.55 5.58 6.09 6.13 6.50 7.92 7.93 8.80 8.81 8.83 9.15 9.71 9.72 10.25 10.43 10.50 11.08 11.10 11.33 11.37 11.66 12.51 12.58 12.69 12.82 13.20 15.02 15.05 15.10 15.52 16.18 20.37 20.52 21.22 24.68 24.77 26.26 26.88 26.91 29.50 29.57 30.68 30.69 31.05

Further known sources of error: the form of the fit or interpolation.
